# A search for the first reaction for S2389: Nb2V6SnO21

Its self-consistent runs, the preliminary ones and those for corrections included. Energies and band edges depend on the program, functional, cutoff and k-points. Identical rows are listed once. VASP's pressures are less well converged than its energies
| Program | Functional | Cutoff (eV) | Cell | Å³/atom | k-points | Energy (eV) | Pressure (GPa) | Largest force (eV/Å) |
| --- | --- | --- | --- | --- | --- | --- | --- | --- |
| VASP | r2scan+rvv10 (spin) | 500 | Sn2O4 | 12.091 | 15 | −83.33456 |  | 0.0493 |
| VASP | r2scan+rvv10 | 600 | Sn2O4 | 12.034 | 12 | −83.33603 | −0.226 | 0.0032 |
| VASP | r2scan+rvv10 | 600 | Sn2O4 | 12.034 | 42 | −83.34061 | −0.148 | 0.0051 |
| VASP | r2scan+rvv10 (spin) | 500 | V2O4 | 9.779 | 15 | −70.80992 |  | 0.0015 |
| VASP | r2scan+rvv10 (spin) | 600 | V2O4 | 9.656 | 24 | −70.82915 | 0.282 | 0.0129 |
| VASP | r2scan+rvv10 | 500 | V2O4 | 9.656 | 36 | −70.33132 |  | 0.1467 |
| VASP | r2scan+rvv10 (spin) | 500 | V2O4 | 9.656 | 36 | −70.79242 |  | 0.0370 |
| VASP | r2scan+rvv10 (spin) | 500 | V2O4 | 9.656 | 36 | −70.51815 |  | 0.0458 |
| VASP | r2scan+rvv10 (spin) | 500 | V4O8 | 9.656 | 20 | −141.09201 |  | 0.5440 |
| VASP | r2scan+rvv10 (spin) | 500 | V4O8 | 9.656 | 28 | −141.24445 |  | 0.0790 |
| VASP | r2scan+rvv10 (spin) | 500 | V4O8 | 9.656 | 18 | −141.09711 |  | 0.5009 |
| VASP | r2scan+rvv10 (spin) | 500 | V2O4 | 9.656 | 36 | −70.79461 |  | 0.0437 |
| VASP | r2scan+rvv10 (spin) | 600 | V4O8 | 9.644 | 15 | −141.08275 | 0.143 | 0.0160 |
| VASP | r2scan+rvv10 (spin) | 600 | V2O4 | 9.656 | 90 | −70.82967 | 0.249 | 0.0399 |
| VASP | r2scan+rvv10 (spin) | 600 | V4O8 | 9.644 | 50 | −141.08180 | 0.193 | 0.0175 |
| VASP | r2scan+rvv10 (spin) | 600 | V4O8 | 9.704 | 15 | −141.38358 | 0.291 | 0.0305 |
| VASP | r2scan+rvv10 (spin) | 600 | V4O8 | 9.704 | 30 | −141.38592 | 0.295 | 0.0263 |
| VASP | r2scan+rvv10 (spin) | 500 | V4O10 | 18.057 | 10 | −154.86700 |  | 1.0012 |
| VASP | r2scan+rvv10 | 600 | V4O10 | 12.312 | 6 | −155.91016 | −0.062 | 0.0277 |
| VASP | r2scan+rvv10 | 600 | V4O10 | 12.323 | 8 | −155.91114 | −0.015 | 0.0072 |
| VASP | r2scan+rvv10 | 600 | V4O10 | 12.323 | 33 | −155.91135 | 0.028 | 0.0100 |
| VASP | r2scan+rvv10 (spin) | 500 | Nb2V2O10 | 13.698 | 8 | −179.35184 |  | 0.7982 |
| VASP | r2scan+rvv10 | 600 | Nb2V2O10 | 12.804 | 7 | −179.56826 | −0.214 | 0.0216 |
| VASP | r2scan+rvv10 | 600 | Nb2V2O10 | 12.804 | 26 | −179.57915 | −0.222 | 0.0315 |
| VASP | r2scan+rvv10 (spin) | 500 | Nb1O3 | 15.072 | 10 | −52.02934 |  | 0.0000 |
| VASP | r2scan+rvv10 (spin) | 600 | Nb1O3 | 15.132 | 14 | −52.09343 | 0.042 | 0.0000 |
| VASP | r2scan+rvv10 | 500 | Nb1O3 | 15.132 | 19 | −51.98337 |  | 0.0000 |
| VASP | r2scan+rvv10 (spin) | 500 | Nb1O3 | 15.132 | 19 | −52.08700 |  | 0.0000 |
| VASP | r2scan+rvv10 (spin) | 500 | Nb2O6 | 15.132 | 20 | −103.97954 |  | 0.0000 |
| VASP | r2scan+rvv10 (spin) | 500 | Nb1O3 | 15.132 | 39 | −52.01461 |  | 0.0000 |
| VASP | r2scan+rvv10 (spin) | 600 | Nb1O3 | 15.132 | 85 | −52.09572 | 0.043 | 0.0000 |
| VASP | r2scan+rvv10 (spin) | 500 | Nb4O14 | 16.349 | 3 | −212.31735 |  | 0.1309 |
| VASP | r2scan+rvv10 (spin) | 600 | Nb4O14 | 16.167 | 4 | −212.29311 | −0.072 | 0.0261 |
| VASP | r2scan+rvv10 | 500 | Nb4O14 | 16.167 | 8 | −207.28334 |  | 0.1092 |
| VASP | r2scan+rvv10 (spin) | 500 | Nb4O14 | 16.167 | 8 | −212.29714 |  | 0.0398 |
| VASP | r2scan+rvv10 (spin) | 500 | Nb4O14 | 16.167 | 13 | −212.82352 |  | 0.2107 |
| VASP | r2scan+rvv10 (spin) | 500 | Nb4O14 | 16.167 | 8 | −211.98729 |  | 0.0383 |
| VASP | r2scan+rvv10 (spin) | 600 | Nb4O14 | 16.751 | 6 | −214.00713 | 0.038 | 0.0092 |
| VASP | r2scan+rvv10 (spin) | 500 | Sn12O24 | 12.013 | 6 | −499.65001 |  | 0.0406 |
| VASP | r2scan+rvv10 | 600 | Sn12O24 | 11.934 | 6 | −499.66321 | 0.078 | 0.0116 |
| VASP | r2scan+rvv10 | 600 | Sn12O24 | 11.934 | 18 | −499.67825 | 0.068 | 0.0100 |
| VASP | r2scan+rvv10 (spin) | 500 | V4O10 | 12.552 | 13 | −155.78586 |  | 0.9709 |
| VASP | r2scan+rvv10 | 600 | V4O10 | 12.291 | 8 | −155.91148 | 0.016 | 0.0025 |
| VASP | r2scan+rvv10 | 600 | V4O10 | 12.291 | 33 | −155.91138 | 0.074 | 0.0055 |
| VASP | r2scan+rvv10 (spin) | 500 | V4O10 | 11.519 | 14 | −155.74114 |  | 0.9315 |
| VASP | r2scan+rvv10 | 600 | V4O10 | 11.143 | 10 | −155.87804 | −0.041 | 0.0060 |
| VASP | r2scan+rvv10 | 600 | V4O10 | 11.143 | 44 | −155.87796 | −0.083 | 0.0082 |
| VASP | r2scan+rvv10 (spin) | 500 | V8Sn4O28 | 16.995 | 4 | −477.22082 |  | 0.3646 |
| VASP | r2scan+rvv10 | 600 | V8Sn4O28 | 16.665 | 2 | −477.44739 | 0.023 | 0.0099 |
| VASP | r2scan+rvv10 | 600 | V8Sn4O28 | 16.665 | 6 | −477.45004 | −0.057 | 0.0087 |
